# Phonons of Mn2Mo3O8 in DFT: Sr2Eu2MnMo12Pb7O36

Calculated with VASP (r²SCAN+rVV10) and phonopy.

## The displacements

| Run | Atom | Displacement (Å) | Energy above the undisplaced cell (meV) | Restoring force over displacement (eV/Å²) | Electronic steps |
| --- | --- | --- | --- | --- | --- |
| 1 | O 1 | −0.0121 −0.0070 −0.0143 | 4.52 | 20.881 | 25 |
| 2 | O 7 | −0.0121 −0.0070 −0.0143 | 3.46 | 15.059 | 25 |
| 3 | O 13 | −0.0173 −0.0100 0.0000 | 3.09 | 12.611 | 25 |
| 4 | O 13 | 0.0000 0.0000 −0.0200 | 2.11 | 11.444 | 25 |
| 5 | O 31 | −0.0173 −0.0100 0.0000 | 3.03 | 12.284 | 25 |
| 6 | O 31 | 0.0000 0.0000 −0.0200 | 3.30 | 17.820 | 25 |
| 7 | Mn 49 | −0.0121 −0.0070 −0.0143 | 2.86 | 12.040 | 25 |
| 8 | Mn 55 | −0.0121 −0.0070 −0.0143 | 2.28 | 9.718 | 25 |
| 9 | Mo 61 | −0.0173 −0.0100 0.0000 | 6.88 | 31.687 | 25 |
| 10 | Mo 61 | 0.0000 0.0000 −0.0200 | 6.66 | 34.494 | 25 |
| 11 | O 1 | 0.0121 0.0070 0.0143 | 4.46 | 19.795 | 25 |
| 12 | O 7 | 0.0121 0.0070 0.0143 | 3.46 | 15.324 | 25 |
| 13 | O 13 | 0.0173 0.0100 0.0000 | 3.10 | 12.965 | 25 |
| 14 | O 13 | 0.0000 0.0000 0.0200 | 1.92 | 11.294 | 25 |
| 15 | O 31 | 0.0173 0.0100 0.0000 | 3.06 | 12.808 | 25 |
| 16 | O 31 | 0.0000 0.0000 0.0200 | 3.46 | 18.493 | 25 |
| 17 | Mn 49 | 0.0121 0.0070 0.0143 | 2.81 | 11.839 | 25 |
| 18 | Mn 55 | 0.0121 0.0070 0.0143 | 2.47 | 9.624 | 25 |
| 19 | Mo 61 | 0.0173 0.0100 0.0000 | 7.02 | 32.415 | 25 |
| 20 | Mo 61 | 0.0000 0.0000 0.0200 | 6.66 | 34.625 | 26 |

## The run that the report quotes

```
DAV:  20    -0.111665040588E+04   -0.13987E-03   -0.14064E-03 20928   0.123E-01    0.561E-02
DAV:  21    -0.111665046733E+04   -0.61452E-04   -0.40871E-04 17352   0.646E-02    0.317E-02
DAV:  22    -0.111665050527E+04   -0.37943E-04   -0.18794E-04 16544   0.354E-02    0.180E-02
DAV:  23    -0.111665052490E+04   -0.19622E-04   -0.70444E-05 10976   0.316E-02    0.824E-03
DAV:  24    -0.111665052828E+04   -0.33888E-05   -0.37383E-05 11368   0.225E-02    0.390E-03
DAV:  25    -0.111665053123E+04   -0.29477E-05   -0.16029E-05 10176   0.204E-02    0.247E-03
DAV:  26    -0.111665053159E+04   -0.36180E-06   -0.79007E-06 10008   0.151E-02
   1 F= -.11166505E+04 E0= -.11166505E+04  d E =-.444682E-65  mag=    60.0001
```

```
  FREE ENERGIE OF THE ION-ELECTRON SYSTEM (eV)
  ---------------------------------------------------
  free  energy   TOTEN  =     -1116.65053159 eV

  energy  without entropy=    -1116.65053159  energy(sigma->0) =    -1116.65053159
 POSITION                                       TOTAL-FORCE (eV/Angst)
 -----------------------------------------------------------------------------------
    -11.54812      0.00000     -1.13233         0.002418     -0.001137      0.002684
     -5.77406      0.00000     -1.13233        -0.000000      0.125791      0.202361
      0.00000      0.00000     -1.13233        -0.002418     -0.001137      0.002684
    -11.54812      0.00000     -6.22157        -0.000012      0.000462     -0.001070
     -5.77406      0.00000     -6.22157        -0.000000      0.001874     -0.007910
      0.00000      0.00000     -6.22157         0.000012      0.000462     -0.001070
     -5.77406     -3.33366     -3.58876        -0.000000     -0.000102      0.071837
     -8.66109      1.66683     -3.58876         0.004454      0.004744      0.004522
     -2.88703      1.66683     -3.58876        -0.004454      0.004744      0.004522
     -8.66109     -1.66683     -8.67799         0.000240     -0.000687     -0.005381
     -2.88703     -1.66683     -8.67799        -0.000240     -0.000687     -0.005381
     -5.77406      3.33366     -8.67799        -0.000000      0.000969     -0.000046
    -14.43515      0.12160     -1.42246        -0.000000      0.013792      0.012079
     -8.66109      0.12160     -1.42246        -0.003206     -0.001514      0.007498
     -2.88703      0.12160     -1.42246         0.003206     -0.001514      0.007498
     -7.32289     -2.43944     -6.51170        -0.002257     -0.001053     -0.005628
    -10.20992      2.56104     -6.51170         0.001035     -0.000886      0.001272
     -4.43586      2.56104     -6.51170         0.001478      0.000215      0.002010
     -9.99930     -2.43944     -6.51170        -0.001035     -0.000886      0.001272
     -4.22524     -2.43944     -6.51170         0.002257     -0.001053     -0.005628
     -7.11227      2.56104     -6.51170        -0.001478      0.000215      0.002010
     -4.43586     -2.56104     -1.42246         0.034804      0.014046      0.077859
     -7.32289      2.43944     -1.42246        -0.003360      0.014794      0.012766
    -10.20992     -2.56104     -1.42246         0.005789      0.001696      0.002232
     -7.11227     -2.56104     -1.42246        -0.034804      0.014046      0.077859
     -9.99930      2.43944     -1.42246        -0.005789      0.001696      0.002232
     -4.22524      2.43944     -1.42246         0.003360      0.014794      0.012766
     -8.66109     -0.12160     -6.51170        -0.000895      0.001528     -0.000937
     -2.88703     -0.12160     -6.51170         0.000895      0.001528     -0.000937
    -14.43515     -0.12160     -6.51170        -0.000000     -0.000527     -0.001042
     -5.77406     -1.64375     -8.82850         0.000000     -0.006537     -0.016084
     -8.66109      3.35673     -8.82850        -0.000099     -0.000258     -0.003297
    -11.54812     -1.64375     -8.82850         0.000099     -0.000258     -0.003297
    -10.12460     -0.82187     -3.73926        -0.003906      0.001535     -0.001603
     -4.35053     -0.82187     -3.73926        -0.104009      0.000537      0.156291
     -7.23756      4.17861     -3.73926        -0.002386      0.006527      0.003450
     -7.19759     -0.82188     -3.73926         0.104009      0.000537      0.156291
     -1.42353     -0.82188     -3.73926         0.003906      0.001535     -0.001603
    -12.97166     -0.82188     -3.73926         0.002386      0.006527      0.003450
     -7.23756     -4.17861     -8.82850         0.002234      0.001762     -0.006509
    -10.12459      0.82188     -8.82850         0.000555     -0.000065     -0.004128
     -4.35053      0.82188     -8.82850         0.000531     -0.000363     -0.003574
    -12.97165      0.82187     -8.82850        -0.002234      0.001762     -0.006509
     -7.19759      0.82187     -8.82850        -0.000531     -0.000363     -0.003574
     -1.42353      0.82187     -8.82850        -0.000555     -0.000065     -0.004128
     -8.66110     -3.35673     -3.73926         0.001366     -0.002742      0.003301
    -11.54813      1.64375     -3.73926        -0.001366     -0.002742      0.003301
     -5.77406      1.64375     -3.73926         0.000000     -0.002471      0.024465
     -5.77406     -3.33366     -5.58406        -0.000000      0.012965      0.025437
     -8.66109      1.66683     -5.58406         0.001170     -0.002522      0.000128
     -2.88703      1.66683     -5.58406        -0.001170     -0.002522      0.000128
     -8.66109     -1.66683     -0.49483        -0.021943      0.007600      0.010737
     -2.88703     -1.66683     -0.49483         0.021943      0.007600      0.010737
     -5.77406      3.33366     -0.49483         0.000000     -0.004402      0.000077
     -5.77406     -3.33366    -10.01436         0.000000     -0.028077      0.040276
     -8.66109      1.66683    -10.01436         0.001802      0.000834      0.002732
     -2.88703      1.66683    -10.01436        -0.001802      0.000834      0.002732
     -8.66109     -1.66683     -4.92513         0.020873      0.008579      0.018374
     -2.88703     -1.66683     -4.92513        -0.020873      0.008579      0.018374
     -5.77406      3.33366     -4.92513        -0.000000      0.000793      0.001459
     -5.77406     -1.45422     -2.53245         0.000000     -0.041760     -0.691174
     -8.66109      3.54626     -2.55245         0.003771     -0.004241      0.005663
    -11.54812     -1.45422     -2.55245        -0.003771     -0.004241      0.005663
    -10.28873     -0.72711     -7.64169         0.003884     -0.001373      0.002715
     -4.51467     -0.72711     -7.64169         0.006068     -0.000917      0.012185
     -7.40170      4.27337     -7.64169         0.005195     -0.004120      0.002737
     -7.03345     -0.72711     -7.64169        -0.006068     -0.000917      0.012185
     -1.25939     -0.72711     -7.64169        -0.003884     -0.001373      0.002715
    -12.80752     -0.72711     -7.64169        -0.005195     -0.004120      0.002737
     -7.40170     -4.27337     -2.55245         0.015838     -0.027794     -0.057835
    -10.28873      0.72711     -2.55245         0.005122     -0.000188     -0.000182
     -4.51467      0.72711     -2.55245         0.044295     -0.058376     -0.076170
    -12.80752      0.72711     -2.55245        -0.015838     -0.027794     -0.057835
     -7.03345      0.72711     -2.55245        -0.044295     -0.058376     -0.076170
     -1.25939      0.72711     -2.55245        -0.005122     -0.000188     -0.000182
     -8.66109     -3.54626     -7.64169         0.000469      0.006415      0.005919
    -11.54812      1.45422     -7.64169        -0.000469      0.006415      0.005919
     -5.77406      1.45422     -7.64169        -0.000000      0.001615      0.000745
 -----------------------------------------------------------------------------------
    total drift:                                0.000007      0.000043     -0.013459
```

## Frequencies at the wave vectors that the supercell holds, in THz

(0.333, 0.333, 0.000): 3.33 3.40 3.53 3.53 3.93 4.11 4.11 4.37 4.72 4.72 5.07 5.07 5.08 5.62 5.62 5.80 6.24 6.24 6.33 6.33 6.99 7.20 7.21 7.21 8.16 8.16 8.52 8.52 8.95 8.95 9.37 9.55 10.27 10.27 10.40 10.70 11.05 11.05 11.54 11.66 11.97 11.97 12.57 12.60 12.60 12.68 12.78 12.78 12.97 12.97 13.45 13.49 13.86 13.86 15.08 15.08 15.09 15.16 15.16 15.21 15.21 15.59 16.43 16.43 17.18 17.48 17.48 17.72 18.05 18.05 21.51 21.51 21.54 21.54 22.22 22.66 22.66 22.72
